# More states and competing phases in DFT: LiCrGaCuCl6

DFT here is VASP in r²SCAN+rVV10.

GaCu3, as DFT relaxed it:
Pmmn (origin choice 1); a 4.171, b 5.089, c 4.517, α 90.0, β 90.0, γ 90.0
Ga 2a 0.000 0.000 0.668
Cu 2b 0.000 0.500 0.664
Cu 4e 0.000 0.749 0.162
Ga has 12 neighbours at 2.54–2.62 Å; Cu has 12 neighbours at 2.54–2.62 Å.

The relaxation of GaCu3 on the coarser k-mesh, printed by the script:
step  energy/eV  volume/Å³  force/(eV/Å)  pressure/GPa  cycles
   1  -86.17129     96.716         0.072        -1.356      19
   2  -86.16897      95.84        0.0655         0.014      12
   3  -86.18137     95.736        0.0104          0.21      11
   4  -86.18202     95.875        0.0043          0.11      12

VASP's OSZICAR for GaCu3, on the final 8×7×7 k-mesh:
       N       E                     dE             d eps       ncg     rms          rms(c)
DAV:   1    -0.867670732310E+02   -0.86767E+02   -0.47316E+00 13048   0.323E+01    0.103E+01
DAV:   2    -0.864507211172E+02    0.31635E+00   -0.48895E+00 11032   0.522E+01    0.708E+00
DAV:   3    -0.861647130251E+02    0.28601E+00   -0.12634E+00 11032   0.328E+01    0.263E+00
DAV:   4    -0.861496646330E+02    0.15048E-01   -0.21800E-01 13584   0.100E+01    0.216E+00
DAV:   5    -0.861626534451E+02   -0.12989E-01   -0.12244E-01 14164   0.269E+00    0.286E+00
DAV:   6    -0.861617910119E+02    0.86243E-03   -0.13620E-02 14852   0.883E-01    0.375E+00
DAV:   7    -0.861634766987E+02   -0.16857E-02   -0.13151E-02 14696   0.188E+00    0.191E+00
DAV:   8    -0.861635220703E+02   -0.45372E-04   -0.23654E-03 12280   0.318E-01    0.166E+00
DAV:   9    -0.861628543836E+02    0.66769E-03   -0.91539E-04 11536   0.798E-01    0.686E-01
DAV:  10    -0.861629187177E+02   -0.64334E-04   -0.20902E-04 12648   0.320E-01    0.824E-01
DAV:  11    -0.861626906438E+02    0.22807E-03   -0.67879E-05 11172   0.823E-02    0.343E-01
DAV:  12    -0.861627728416E+02   -0.82198E-04   -0.14583E-05 10648   0.844E-02    0.535E-01
DAV:  13    -0.861625966616E+02    0.17618E-03   -0.16597E-05 10700   0.594E-02    0.111E-01
DAV:  14    -0.861625802459E+02    0.16416E-04   -0.62488E-06  9432   0.375E-02    0.621E-02
DAV:  15    -0.861625585027E+02    0.21743E-04   -0.85193E-06 10252   0.264E-02    0.174E-02
DAV:  16    -0.861625605674E+02   -0.20647E-05   -0.86294E-07  6800   0.143E-02
   1 F= -.86162561E+02 E0= -.86156837E+02  d E =-.114466E-01

CrCl3, as DFT relaxed it:
R-3; a 5.956, b 5.956, c 17.233, α 90.0, β 90.0, γ 120.0
Cr 6c 0.333 0.667 0.333
Cl 18f 0.313 0.981 0.256
Cr has 6 Cl at 2.34–2.35 Å.

The relaxation of CrCl3 on the coarser k-mesh, printed by the script:
step  energy/eV  volume/Å³  force/(eV/Å)  pressure/GPa  cycles
   1  -80.01004    189.249        0.0415        -0.669      20
   2  -80.03033    185.478        0.0503        -0.426      13
   3  -80.05092     179.68        0.0323        -0.144      14
   4  -80.05448    175.758        0.0079          0.13      10
   5  -80.05489    176.477        0.0029         0.149      12

VASP's OSZICAR for CrCl3, on the final 5×5×4 k-mesh:
       N       E                     dE             d eps       ncg     rms          rms(c)
DAV:   1     0.860649961638E+03    0.86065E+03   -0.36938E+04 12272   0.170E+03
DAV:   2    -0.267761522748E+01   -0.86333E+03   -0.81558E+03 14768   0.771E+02
DAV:   3    -0.105579105597E+03   -0.10290E+03   -0.10023E+03 15272   0.257E+02
DAV:   4    -0.109661080353E+03   -0.40820E+01   -0.40281E+01 14632   0.506E+01
DAV:   5    -0.109828923005E+03   -0.16784E+00   -0.16607E+00 14736   0.153E+01
DAV:   6    -0.109841043487E+03   -0.12120E-01   -0.12069E-01 14848   0.271E+00    0.243E+01
DAV:   7    -0.799350117820E+02    0.29906E+02   -0.28654E+01 14264   0.977E+01    0.125E+01
DAV:   8    -0.798202275903E+02    0.11478E+00   -0.70017E+00 15824   0.486E+01    0.104E+01
DAV:   9    -0.799783130245E+02   -0.15809E+00   -0.45627E-01 14256   0.187E+01    0.768E+00
DAV:  10    -0.799706058044E+02    0.77072E-02   -0.75772E-01 14552   0.119E+01    0.231E+00
DAV:  11    -0.800569278763E+02   -0.86322E-01   -0.98739E-02 14064   0.571E+00    0.143E+00
DAV:  12    -0.800554414768E+02    0.14864E-02   -0.20882E-02 14640   0.444E+00    0.628E-01
DAV:  13    -0.800554107548E+02    0.30722E-04   -0.43186E-03 15008   0.701E-01    0.248E-01
DAV:  14    -0.800546886594E+02    0.72210E-03   -0.20749E-03 15384   0.692E-01    0.176E-01
DAV:  15    -0.800546778447E+02    0.10815E-04   -0.36283E-04 13496   0.258E-01    0.723E-02
DAV:  16    -0.800546603611E+02    0.17484E-04   -0.70661E-05 13808   0.937E-02    0.320E-02
DAV:  17    -0.800546639226E+02   -0.35614E-05   -0.14223E-05 10496   0.527E-02    0.183E-02
DAV:  18    -0.800546688736E+02   -0.49511E-05   -0.30919E-06  6272   0.380E-02    0.107E-02
DAV:  19    -0.800546690564E+02   -0.18272E-06   -0.27541E-06  6136   0.265E-02
   1 F= -.80054669E+02 E0= -.80054669E+02  d E =-.663430E-14  mag=     6.0000

Li5CrCl8, as DFT relaxed it:
Cmmm; a 7.159, b 10.068, c 7.179, α 90.0, β 90.0, γ 90.0
Li 8m 0.250 0.750 0.234
Li 2b 0.500 0.000 0.000
Cr 2c 0.500 0.000 0.500
Cl 8o 0.267 0.000 0.268
Cl 4j 0.500 0.234 0.500
Cl 4i 0.500 0.250 0.000
Li has 6 Cl at 2.45–2.62 Å; Cr has 6 Cl at 2.36 Å.

The relaxation of Li5CrCl8 on the coarser k-mesh, printed by the script:
step   energy/eV  volume/Å³  force/(eV/Å)  pressure/GPa  cycles
   1  -110.23595    261.833        0.0614        -0.085      21
   2  -110.23769    256.631        0.0609         0.443      10
   3   -110.2415    258.735        0.0034         0.074      12

VASP's OSZICAR for Li5CrCl8, on the final 4×4×3 k-mesh:
       N       E                     dE             d eps       ncg     rms          rms(c)
DAV:   1     0.775021182306E+03    0.77502E+03   -0.44619E+04  4912   0.147E+03
DAV:   2    -0.466878989090E+02   -0.82171E+03   -0.76808E+03  5968   0.552E+02
DAV:   3    -0.134688679584E+03   -0.88001E+02   -0.87046E+02  5984   0.163E+02
DAV:   4    -0.137960681666E+03   -0.32720E+01   -0.32425E+01  5472   0.341E+01
DAV:   5    -0.138196786675E+03   -0.23611E+00   -0.23499E+00  5912   0.930E+00
DAV:   6    -0.138210350377E+03   -0.13564E-01   -0.13533E-01  5336   0.212E+00    0.232E+01
DAV:   7    -0.110684181123E+03    0.27526E+02   -0.20784E+01  5880   0.500E+01    0.128E+01
DAV:   8    -0.110333531790E+03    0.35065E+00   -0.31587E+00  6128   0.203E+01    0.101E+01
DAV:   9    -0.110271948673E+03    0.61583E-01   -0.55653E-01  5752   0.566E+00    0.649E+00
DAV:  10    -0.110205747020E+03    0.66202E-01   -0.56094E-01  5912   0.584E+00    0.204E+00
DAV:  11    -0.110248496425E+03   -0.42749E-01   -0.20441E-01  5440   0.423E+00    0.106E+00
DAV:  12    -0.110246768921E+03    0.17275E-02   -0.11032E-02  6800   0.873E-01    0.916E-01
DAV:  13    -0.110243115927E+03    0.36530E-02   -0.64701E-03  5032   0.871E-01    0.604E-01
DAV:  14    -0.110241804192E+03    0.13117E-02   -0.99306E-03  5504   0.665E-01    0.192E-01
DAV:  15    -0.110241849075E+03   -0.44883E-04   -0.11923E-03  5768   0.388E-01    0.113E-01
DAV:  16    -0.110241904411E+03   -0.55336E-04   -0.20936E-04  5136   0.780E-02    0.763E-02
DAV:  17    -0.110241913685E+03   -0.92745E-05   -0.18448E-04  5216   0.796E-02    0.362E-02
DAV:  18    -0.110241930843E+03   -0.17158E-04   -0.10823E-04  5152   0.498E-02    0.207E-02
DAV:  19    -0.110241931202E+03   -0.35888E-06   -0.37027E-06  3320   0.229E-02
   1 F= -.11024193E+03 E0= -.11024193E+03  d E =-.589545E-11  mag=     3.0000

LiGaCl3, as DFT relaxed it:
Pnma; a 14.947, b 9.595, c 6.097, α 90.0, β 90.0, γ 90.0
Li 8d 0.129 0.492 0.883
Ga 4c 0.507 0.250 0.046
Ga 4c 0.358 0.250 0.912
Cl 4c 0.344 0.250 0.545
Cl 4c 0.114 0.250 0.712
Cl 8d 0.779 0.070 0.453
Cl 8d 0.034 0.436 0.236
Li has 6 Cl at 2.52–2.70 Å; Ga has 3 Cl at 2.24–2.26 Å.

The relaxation of LiGaCl3 on the coarser k-mesh, printed by the script:
step   energy/eV  volume/Å³  force/(eV/Å)  pressure/GPa  cycles
   1  -322.69539    907.291        0.0789        -0.512      27
   2  -322.76863    889.265        0.0915        -0.319      11
   3  -322.78887    868.311        0.0455         0.117      11
   4  -322.76696    860.724        0.0554         0.488      11
   5  -322.79306    867.553        0.0219         0.277      19
   6  -322.79498    868.607        0.0121         0.216      21
   7  -322.80308    868.607         0.016         0.214      31
   8  -322.79126    886.095        0.0245        -0.304      10
   9  -322.80514    874.429        0.0118         0.052      11

VASP's OSZICAR for LiGaCl3, on the final 4×3×2 k-mesh:
       N       E                     dE             d eps       ncg     rms          rms(c)
DAV:   1    -0.322804364065E+03   -0.32280E+03   -0.76738E-05  4936   0.280E-02    0.179E-02
DAV:   2    -0.322804365095E+03   -0.10293E-05   -0.91429E-06  3480   0.139E-02    0.186E-02
DAV:   3    -0.322804364548E+03    0.54650E-06   -0.38546E-06  4184   0.811E-03    0.268E-02
DAV:   4    -0.322804367890E+03   -0.33416E-05   -0.33513E-06  4176   0.163E-02    0.156E-02
DAV:   5    -0.322804369698E+03   -0.18082E-05   -0.16893E-06  4224   0.604E-03
   1 F= -.32280437E+03 E0= -.32280437E+03  d E =-.841280E-14

Ga4Cu9, as DFT relaxed it:
P-43m; a 8.612, b 8.612, c 8.612, α 90.0, β 90.0, γ 90.0
Ga 4e 0.878 0.878 0.122
Ga 12i 0.466 0.191 0.809
Cu 4e 0.170 0.170 0.830
Cu 4e 0.395 0.395 0.605
Cu 4e 0.674 0.674 0.326
Cu 6f 0.000 0.000 0.356
Cu 6g 0.500 0.500 0.856
Cu 12i 0.970 0.683 0.317
Ga has 9 or 11 neighbours at 2.43–2.79 Å; Cu has 11 to 13 neighbours at 2.43–2.79 Å.

The relaxation of Ga4Cu9 on the coarser k-mesh, printed by the script:
step   energy/eV  volume/Å³  force/(eV/Å)  pressure/GPa  cycles
   1  -561.74374    647.465        0.1237         -2.09      22
   2  -561.84322    637.552        0.0214         0.312      18
   3  -561.84664    638.771        0.0079        -0.092      20

VASP's OSZICAR for Ga4Cu9, on the final 4×4×4 k-mesh:
       N       E                     dE             d eps       ncg     rms          rms(c)
DAV:   1    -0.563804042677E+03   -0.56380E+03   -0.21451E+01  8820   0.240E+01    0.197E+01
DAV:   2    -0.562528817808E+03    0.12752E+01   -0.16828E+01  7740   0.358E+01    0.116E+01
DAV:   3    -0.562118278850E+03    0.41054E+00   -0.45057E+00  7650   0.236E+01    0.603E+00
DAV:   4    -0.562014517250E+03    0.10376E+00   -0.72778E-01  9750   0.103E+01    0.474E+00
DAV:   5    -0.562101006220E+03   -0.86489E-01   -0.73830E-01 12540   0.297E+00    0.558E+00
DAV:   6    -0.562106960356E+03   -0.59541E-02   -0.25367E-01 10005   0.257E+00    0.376E+00
DAV:   7    -0.562093685334E+03    0.13275E-01   -0.10259E-01  9615   0.307E+00    0.205E+00
DAV:   8    -0.562097244033E+03   -0.35587E-02   -0.96578E-02  9390   0.189E+00    0.545E+00
DAV:   9    -0.562102073790E+03   -0.48298E-02   -0.63485E-02 12990   0.588E-01    0.790E+00
DAV:  10    -0.562105684618E+03   -0.36108E-02   -0.19152E-02 13155   0.302E-01    0.657E+00
DAV:  11    -0.562105606016E+03    0.78603E-04   -0.53899E-03 13170   0.147E-01    0.584E+00
DAV:  12    -0.562104237674E+03    0.13683E-02   -0.25606E-03 11880   0.185E-01    0.525E+00
DAV:  13    -0.562103303032E+03    0.93464E-03   -0.88848E-04 12360   0.805E-02    0.472E+00
DAV:  14    -0.562097552630E+03    0.57504E-02   -0.12667E-03 10725   0.252E-01    0.154E+00
DAV:  15    -0.562097837785E+03   -0.28516E-03   -0.90683E-04  8640   0.167E-01    0.169E+00
DAV:  16    -0.562096812985E+03    0.10248E-02   -0.36558E-04  9120   0.784E-02    0.954E-01
DAV:  17    -0.562096898580E+03   -0.85595E-04   -0.92484E-05  8325   0.550E-02    0.103E+00
DAV:  18    -0.562096770956E+03    0.12762E-03   -0.28720E-05  5745   0.401E-02    0.101E+00
DAV:  19    -0.562095800077E+03    0.97088E-03   -0.23793E-04  8850   0.706E-02    0.293E-01
DAV:  20    -0.562095453238E+03    0.34684E-03   -0.15240E-04  9930   0.342E-02    0.757E-02
DAV:  21    -0.562095492225E+03   -0.38987E-04   -0.23166E-05  5805   0.173E-02    0.542E-02
DAV:  22    -0.562095350194E+03    0.14203E-03   -0.11857E-05  5400   0.151E-02    0.153E-01
DAV:  23    -0.562095338305E+03    0.11889E-04   -0.11394E-05  5400   0.145E-02
   1 F= -.56209534E+03 E0= -.56208328E+03  d E =-.241134E-01

Ga3Cu13, as DFT relaxed it:
Amm2; a 5.194, b 8.299, c 8.820, α 90.0, β 90.0, γ 90.0
Ga 4c 0.252 0.500 0.468
Ga 2a 0.000 0.500 0.196
Cu 8f 0.250 0.249 0.789
Cu 4c 0.253 0.500 0.956
Cu 4d 0.000 0.250 0.039
Cu 2a 0.000 0.500 0.716
Cu 2b 0.500 0.500 0.209
Cu 4e 0.500 0.252 0.040
Cu 2b 0.500 0.500 0.716
Ga has 12 neighbours at 2.49–2.73 Å; Cu has 12 neighbours at 2.48–2.63 Å.

The relaxation of Ga3Cu13 on the coarser k-mesh, printed by the script:
step   energy/eV  volume/Å³  force/(eV/Å)  pressure/GPa  cycles
   1  -170.68751    193.098         0.104        -2.616      36
   2  -170.72163     189.64        0.0122         0.096      15
   3  -170.72199    189.749         0.005         0.443      15
   4  -170.70808    191.611        0.1268         -1.17      13
   5  -170.72205    190.174        0.0067        -0.409      14
   6  -170.72209    189.965        0.0018         0.223      15
   7  -170.72202    190.073        0.0049        -0.118      15
   8  -170.72205    190.022        0.0026         0.122      16
   9  -170.72179    190.076        0.0026        -0.269      16
  10  -170.72178    190.038        0.0022        -0.133      16
  11  -170.72184    190.032        0.0017        -0.155      16
  12  -170.72194    189.972        0.0014         0.214      15
  13  -170.72191    190.007        0.0018         0.094      15
  14  -170.82275    190.007        0.0503        -0.149      28
  15  -170.82562    189.773        0.0057         0.463      16
  16  -170.82551    190.242          0.01        -0.207      17
  17  -170.82586    190.096        0.0013        -0.015      16

VASP's OSZICAR for Ga3Cu13, on the final 7×6×6 k-mesh:
       N       E                     dE             d eps       ncg     rms          rms(c)
DAV:   1    -0.170838418599E+03   -0.17084E+03   -0.13711E-04 17960   0.402E-02    0.884E-02
DAV:   2    -0.170838418386E+03    0.21215E-06   -0.49591E-06  9176   0.329E-02    0.806E-02
DAV:   3    -0.170838424402E+03   -0.60153E-05   -0.53380E-06  8752   0.565E-02    0.529E-02
DAV:   4    -0.170838435450E+03   -0.11048E-04   -0.71118E-06  8256   0.581E-02    0.887E-03
DAV:   5    -0.170838435702E+03   -0.25178E-06   -0.26189E-06  7896   0.115E-02
   1 F= -.17083844E+03 E0= -.17082586E+03  d E =-.251576E-01

Li4CuCl5, as DFT relaxed it:
R3m; a 3.827, b 3.827, c 46.670, α 90.0, β 90.0, γ 120.0
Li 3a 0.333 0.667 0.116
Li 3a 0.667 0.333 0.183
Li 3a 0.000 0.000 0.250
Li 3a 0.333 0.667 0.318
Cu 3a 0.000 0.000 0.050
Cl 3a 0.000 0.000 0.001
Cl 3a 0.333 0.667 0.066
Cl 3a 0.667 0.333 0.133
Cl 3a 0.000 0.000 0.200
Cl 3a 0.333 0.667 0.267
Li has 4 Cl at 2.33–2.36 Å; Cu has 4 Cl at 2.32 Å.

The relaxation of Li4CuCl5 on the coarser k-mesh, printed by the script:
step  energy/eV  volume/Å³  force/(eV/Å)  pressure/GPa  cycles
   1  -73.34425    200.994        0.0828        -0.629      10
   2  -73.35048    197.001        0.0875        -0.018      13
   3  -73.35287    197.273        0.0165        -0.108      14

VASP's OSZICAR for Li4CuCl5, on the final 7×7×2 k-mesh:
       N       E                     dE             d eps       ncg     rms          rms(c)
DAV:   1    -0.733533625237E+02   -0.73353E+02   -0.14638E+00  3240   0.866E+00    0.271E+00
DAV:   2    -0.733500481573E+02    0.33144E-02   -0.15058E-01  4656   0.396E+00    0.149E+00
DAV:   3    -0.733520561747E+02   -0.20080E-02   -0.52883E-02  4252   0.232E+00    0.859E-01
DAV:   4    -0.733534766618E+02   -0.14205E-02   -0.11887E-02  4408   0.112E+00    0.125E-01
DAV:   5    -0.733538875083E+02   -0.41085E-03   -0.54559E-04  4004   0.119E-01    0.769E-02
DAV:   6    -0.733539169027E+02   -0.29394E-04   -0.20837E-04  4400   0.123E-01    0.303E-02
DAV:   7    -0.733540123412E+02   -0.95438E-04   -0.59293E-05  4084   0.659E-02    0.155E-02
DAV:   8    -0.733540272563E+02   -0.14915E-04   -0.86861E-06  2680   0.313E-02    0.423E-03
DAV:   9    -0.733540415105E+02   -0.14254E-04   -0.13051E-06  2352   0.107E-02    0.149E-03
DAV:  10    -0.733540418904E+02   -0.37994E-06   -0.85239E-07  2064   0.594E-03
   1 F= -.73354042E+02 E0= -.73354042E+02  d E =-.118221E-44

Li2CrGaCl6, as DFT relaxed it:
P1; a 6.181, b 7.308, c 11.049, α 82.0, β 74.0, γ 75.3
Li 0.024 0.886 0.613
Li 0.056 0.703 0.326
Li 0.018 0.384 0.614
Li 0.517 0.741 0.744
Cr 0.038 0.199 0.328
Cr 0.532 0.037 0.473
Ga 0.077 0.516 0.072
Ga 0.945 0.586 0.883
Cl 0.269 0.214 0.109
Cl 0.245 0.563 0.704
Cl 0.746 0.882 0.842
Cl 0.794 0.548 0.250
Cl 0.298 0.696 0.096
Cl 0.735 0.412 0.834
Cl 0.271 0.053 0.677
Cl 0.301 0.873 0.403
Cl 0.804 0.029 0.272
Cl 0.776 0.201 0.539
Cl 0.260 0.370 0.396
Cl 0.795 0.705 0.548
Li has 5 or 6 Cl at 2.36–2.65 Å; Cr has 6 Cl at 2.38–2.77 Å; Ga has 3 Cl at 2.21–2.30 Å.

The relaxation of Li2CrGaCl6 on the coarser k-mesh, printed by the script:
step   energy/eV  volume/Å³  force/(eV/Å)  pressure/GPa  cycles
   1  -172.70904     464.93        0.1427         0.234      24
   2    -172.698    474.285        0.1377        -0.044      17
   3  -172.71839    462.791        0.0187         0.098      14

VASP's OSZICAR for Li2CrGaCl6, on the final 4×4×2 k-mesh:
       N       E                     dE             d eps       ncg     rms          rms(c)
DAV:   1     0.231173595066E+04    0.23117E+04   -0.70129E+04  8824   0.170E+03
DAV:   2     0.200666436682E+03   -0.21111E+04   -0.20155E+04 12540   0.756E+02
DAV:   3    -0.187483276863E+03   -0.38815E+03   -0.37768E+03 14444   0.334E+02
DAV:   4    -0.216920831922E+03   -0.29438E+02   -0.28699E+02 14776   0.927E+01
DAV:   5    -0.218284401025E+03   -0.13636E+01   -0.13147E+01 15120   0.272E+01
DAV:   6    -0.218421731960E+03   -0.13733E+00   -0.13316E+00 15056   0.550E+00    0.304E+01
DAV:   7    -0.171720589866E+03    0.46701E+02   -0.72685E+01 13184   0.664E+01    0.183E+01
DAV:   8    -0.172913112959E+03   -0.11925E+01   -0.49544E+00 15688   0.168E+01    0.138E+01
DAV:   9    -0.172817258709E+03    0.95854E-01   -0.19423E+00 14948   0.161E+01    0.682E+00
DAV:  10    -0.172719492576E+03    0.97766E-01   -0.10158E+00 15656   0.747E+00    0.397E+00
DAV:  11    -0.172734779732E+03   -0.15287E-01   -0.27758E-01 15504   0.477E+00    0.213E+00
DAV:  12    -0.172731515354E+03    0.32644E-02   -0.93546E-02 14008   0.199E+00    0.177E+00
DAV:  13    -0.172724088171E+03    0.74272E-02   -0.25717E-02 15216   0.112E+00    0.152E+00
DAV:  14    -0.172720834872E+03    0.32533E-02   -0.10143E-02 14848   0.788E-01    0.102E+00
DAV:  15    -0.172718832124E+03    0.20027E-02   -0.74708E-03 14768   0.765E-01    0.294E-01
DAV:  16    -0.172718788654E+03    0.43470E-04   -0.58143E-03 14136   0.543E-01    0.334E-01
DAV:  17    -0.172718744121E+03    0.44533E-04   -0.76549E-04 15064   0.189E-01    0.251E-01
DAV:  18    -0.172718659972E+03    0.84149E-04   -0.35887E-04 14424   0.148E-01    0.136E-01
DAV:  19    -0.172718706268E+03   -0.46296E-04   -0.46524E-04 14840   0.162E-01    0.831E-02
DAV:  20    -0.172718699176E+03    0.70919E-05   -0.88238E-05 13584   0.746E-02    0.368E-02
DAV:  21    -0.172718710134E+03   -0.10958E-04   -0.13474E-05  8248   0.519E-02    0.257E-02
DAV:  22    -0.172718713705E+03   -0.35706E-05   -0.20551E-05  8584   0.487E-02
   1 F= -.17271871E+03 E0= -.17271871E+03  d E =-.639454E-11  mag=     7.9996

LiCrGa2Cl6, as DFT relaxed it:
P1; a 6.259, b 8.023, c 10.436, α 80.4, β 87.8, γ 68.8
Li 0.251 0.703 0.308
Li 0.845 0.293 0.693
Cr 0.275 0.084 0.932
Cr 0.820 0.912 0.071
Ga 0.276 0.594 0.849
Ga 0.669 0.845 0.492
Ga 0.426 0.151 0.511
Ga 0.819 0.402 0.153
Cl 0.050 0.758 0.509
Cl 0.492 0.367 0.369
Cl 0.483 0.224 0.705
Cl 0.603 0.628 0.633
Cl 0.973 0.370 0.891
Cl 0.046 0.237 0.493
Cl 0.122 0.625 0.112
Cl 0.612 0.771 0.298
Cl 0.048 0.968 0.823
Cl 0.507 0.194 0.046
Cl 0.046 0.027 0.180
Cl 0.588 0.801 0.956
Li has 5 Cl at 2.42–2.61 Å; Cr has 4 Cl at 2.36–2.39 Å; Ga has 3 or 5 Cl at 2.23–3.32 Å.

The relaxation of LiCrGa2Cl6 on the coarser k-mesh, printed by the script:
step   energy/eV  volume/Å³  force/(eV/Å)  pressure/GPa  cycles
   1  -181.21164    482.985        0.1314         0.076      43
   2   -181.2057    473.384        0.1328          0.48      14
   3  -181.23251    480.148        0.0207         0.076      19
   4  -181.23395    480.169         0.014         0.183      12
   5   -181.2333    482.398         0.017         0.031      13
   6  -181.23395    481.668        0.0155         0.039      12

VASP's OSZICAR for LiCrGa2Cl6, on the final 4×3×3 k-mesh:
       N       E                     dE             d eps       ncg     rms          rms(c)
DAV:   1     0.261194517074E+04    0.26119E+04   -0.79879E+04  9168   0.179E+03
DAV:   2     0.257921310106E+03   -0.23540E+04   -0.22506E+04 12992   0.735E+02
DAV:   3    -0.193302744859E+03   -0.45122E+03   -0.43687E+03 15120   0.344E+02
DAV:   4    -0.229788249422E+03   -0.36486E+02   -0.35661E+02 15896   0.107E+02
DAV:   5    -0.231153055486E+03   -0.13648E+01   -0.13245E+01 16208   0.255E+01
DAV:   6    -0.231260518327E+03   -0.10746E+00   -0.10579E+00 16088   0.500E+00    0.333E+01
DAV:   7    -0.179879649627E+03    0.51381E+02   -0.65011E+01 13696   0.692E+01    0.205E+01
DAV:   8    -0.181195474532E+03   -0.13158E+01   -0.49271E+00 16736   0.205E+01    0.149E+01
DAV:   9    -0.181130087353E+03    0.65387E-01   -0.30080E+00 15048   0.228E+01    0.664E+00
DAV:  10    -0.181167844171E+03   -0.37757E-01   -0.80153E-01 15664   0.519E+00    0.418E+00
DAV:  11    -0.181211049711E+03   -0.43206E-01   -0.29099E-01 16024   0.349E+00    0.234E+00
DAV:  12    -0.181228731679E+03   -0.17682E-01   -0.77486E-02 14592   0.188E+00    0.228E+00
DAV:  13    -0.181231287945E+03   -0.25563E-02   -0.15900E-02 15824   0.622E-01    0.267E+00
DAV:  14    -0.181232433055E+03   -0.11451E-02   -0.18798E-02 14568   0.110E+00    0.304E+00
DAV:  15    -0.181226394535E+03    0.60385E-02   -0.18927E-02 14800   0.901E-01    0.543E+00
DAV:  16    -0.181233132167E+03   -0.67376E-02   -0.59482E-02 14384   0.137E+00    0.105E+00
DAV:  17    -0.181234293352E+03   -0.11612E-02   -0.93147E-03 14616   0.507E-01    0.194E+00
DAV:  18    -0.181234301602E+03   -0.82496E-05   -0.34114E-03 15544   0.429E-01    0.188E+00
DAV:  19    -0.181233228955E+03    0.10726E-02   -0.30999E-03 12704   0.403E-01    0.325E+00
DAV:  20    -0.181234049229E+03   -0.82027E-03   -0.29351E-03 16192   0.331E-01    0.433E+00
DAV:  21    -0.181233017578E+03    0.10317E-02   -0.97320E-04 15520   0.138E-01    0.326E+00
DAV:  22    -0.181232950067E+03    0.67511E-04   -0.30527E-04 11696   0.482E-02    0.300E+00
DAV:  23    -0.181232903759E+03    0.46308E-04   -0.17190E-04 11616   0.498E-02    0.275E+00
DAV:  24    -0.181232896424E+03    0.73349E-05   -0.13365E-04 13200   0.743E-02    0.249E+00
DAV:  25    -0.181232982898E+03   -0.86474E-04   -0.40342E-04 13800   0.129E-01    0.186E+00
DAV:  26    -0.181233071970E+03   -0.89072E-04   -0.23215E-04 14648   0.591E-02    0.134E+00
DAV:  27    -0.181233172410E+03   -0.10044E-03   -0.11011E-04 11744   0.468E-02    0.109E+00
DAV:  28    -0.181233331775E+03   -0.15937E-03   -0.10802E-04 10712   0.363E-02    0.710E-01
DAV:  29    -0.181233423324E+03   -0.91549E-04   -0.37375E-05  9800   0.364E-02    0.574E-01
DAV:  30    -0.181233548442E+03   -0.12512E-03   -0.27576E-05 10176   0.454E-02    0.414E-01
DAV:  31    -0.181233619840E+03   -0.71397E-04   -0.11629E-05  8168   0.272E-02    0.330E-01
DAV:  32    -0.181233718339E+03   -0.98499E-04   -0.10546E-05  7760   0.326E-02    0.219E-01
DAV:  33    -0.181233774528E+03   -0.56190E-04   -0.11878E-05  7504   0.294E-02    0.140E-01
DAV:  34    -0.181233829394E+03   -0.54865E-04   -0.13184E-05  7344   0.318E-02    0.632E-02
DAV:  35    -0.181233831158E+03   -0.17640E-05   -0.36971E-06  6520   0.269E-02
   1 F= -.18123383E+03 E0= -.18123383E+03  d E =-.422909E-11  mag=     8.0000

CrGaCu2Cl6, as DFT relaxed it:
P1; a 6.273, b 6.275, c 13.324, α 79.9, β 89.2, γ 62.0
Cr 0.967 0.569 0.450
Cr 0.301 0.896 0.452
Ga 0.517 0.150 0.044
Ga 0.447 0.311 0.863
Cu 0.893 0.427 0.137
Cu 0.098 0.018 0.795
Cu 0.670 0.166 0.556
Cu 0.587 0.304 0.348
Cl 0.933 0.328 0.334
Cl 0.867 0.801 0.095
Cl 0.215 0.086 0.108
Cl 0.576 0.958 0.341
Cl 0.237 0.660 0.343
Cl 0.445 0.675 0.810
Cl 0.529 0.427 0.129
Cl 0.693 0.507 0.561
Cl 0.324 0.145 0.563
Cl 0.732 0.048 0.773
Cl 0.090 0.378 0.795
Cl 0.025 0.813 0.559
Cr has 6 Cl at 2.38–2.81 Å; Ga has 3 Cl at 2.24–2.29 Å; Cu has 3 or 4 Cl at 2.21–2.57 Å.

The relaxation of CrGaCu2Cl6 on the coarser k-mesh, printed by the script:
step   energy/eV  volume/Å³  force/(eV/Å)  pressure/GPa  cycles
   1  -186.39214    461.744        0.3802        -0.588      27
   2  -186.39243    452.562         0.382        -0.125      15
   3  -186.45115      453.5        0.2539        -0.064      16
   4  -186.47342    455.557        0.1169        -0.015      15
   5  -186.46215    454.347         0.173          0.22      17
   6  -186.48366    454.021        0.0334         0.062      17
   7  -186.48487    454.522        0.0123         0.092      15

VASP's OSZICAR for CrGaCu2Cl6, on the final 4×4×2 k-mesh:
       N       E                     dE             d eps       ncg     rms          rms(c)
DAV:   1     0.283060827635E+04    0.28306E+04   -0.84845E+04 10008   0.184E+03
DAV:   2     0.349789169820E+03   -0.24808E+04   -0.23839E+04 13828   0.735E+02
DAV:   3    -0.178869335212E+03   -0.52866E+03   -0.50449E+03 17084   0.369E+02
DAV:   4    -0.237245392783E+03   -0.58376E+02   -0.56328E+02 18272   0.126E+02
DAV:   5    -0.241163062059E+03   -0.39177E+01   -0.37536E+01 16760   0.307E+01
DAV:   6    -0.241622994463E+03   -0.45993E+00   -0.44567E+00 18192   0.106E+01    0.296E+01
DAV:   7    -0.184899038132E+03    0.56724E+02   -0.93904E+01 16192   0.763E+01    0.220E+01
DAV:   8    -0.186060549868E+03   -0.11615E+01   -0.56697E+00 17752   0.196E+01    0.163E+01
DAV:   9    -0.186396751573E+03   -0.33620E+00   -0.22485E+00 17368   0.178E+01    0.690E+00
DAV:  10    -0.186402791122E+03   -0.60395E-02   -0.65443E-01 17544   0.747E+00    0.410E+00
DAV:  11    -0.186476315615E+03   -0.73524E-01   -0.21755E-01 17904   0.349E+00    0.209E+00
DAV:  12    -0.186491094817E+03   -0.14779E-01   -0.56769E-02 17128   0.191E+00    0.172E+00
DAV:  13    -0.186489342953E+03    0.17519E-02   -0.21177E-02 17944   0.103E+00    0.136E+00
DAV:  14    -0.186487616813E+03    0.17261E-02   -0.13327E-02 17880   0.719E-01    0.943E-01
DAV:  15    -0.186485470515E+03    0.21463E-02   -0.46980E-03 17136   0.807E-01    0.225E-01
DAV:  16    -0.186486180070E+03   -0.70956E-03   -0.56283E-03 17288   0.422E-01    0.434E-01
DAV:  17    -0.186486049313E+03    0.13076E-03   -0.91666E-04 17472   0.147E-01    0.458E-01
DAV:  18    -0.186485881829E+03    0.16748E-03   -0.48306E-04 17032   0.117E-01    0.464E-01
DAV:  19    -0.186485848797E+03    0.33032E-04   -0.21100E-04 15664   0.642E-02    0.464E-01
DAV:  20    -0.186485892941E+03   -0.44144E-04   -0.79234E-05 12536   0.386E-02    0.557E-01
DAV:  21    -0.186485392033E+03    0.50091E-03   -0.20058E-04 16360   0.283E-01    0.928E-02
DAV:  22    -0.186485081534E+03    0.31050E-03   -0.18297E-04 15568   0.171E-01    0.386E-01
DAV:  23    -0.186485103913E+03   -0.22379E-04   -0.17769E-04 15712   0.659E-02    0.349E-01
DAV:  24    -0.186485127414E+03   -0.23500E-04   -0.21354E-05  9704   0.400E-02    0.298E-01
DAV:  25    -0.186485178643E+03   -0.51230E-04   -0.17924E-05  9096   0.463E-02    0.207E-01
DAV:  26    -0.186485274115E+03   -0.95471E-04   -0.57831E-05 12824   0.576E-02    0.623E-02
DAV:  27    -0.186485297069E+03   -0.22954E-04   -0.10446E-05  8320   0.321E-02    0.295E-02
DAV:  28    -0.186485331713E+03   -0.34643E-04   -0.39087E-06  7872   0.296E-02    0.293E-02
DAV:  29    -0.186485337697E+03   -0.59847E-05   -0.30800E-06  7720   0.249E-02
   1 F= -.18648534E+03 E0= -.18648534E+03  d E =-.112571E-68  mag=     8.0000

Li2Cr2Ga2CuCl12, as DFT relaxed it:
P1; a 6.149, b 10.728, c 14.289, α 105.8, β 102.1, γ 91.8
Li 0.594 0.750 0.691
Li 0.446 0.513 0.999
Li 0.355 0.212 0.589
Li 0.944 0.018 0.996
Cr 0.453 0.852 0.997
Cr 0.959 0.682 0.000
Cr 0.957 0.352 0.999
Cr 0.452 0.186 0.997
Ga 0.899 0.425 0.577
Ga 0.805 0.451 0.413
Ga 0.062 0.913 0.579
Ga 0.984 0.933 0.413
Cu 0.281 0.650 0.410
Cu 0.554 0.147 0.405
Cl 0.651 0.638 0.405
Cl 0.564 0.285 0.310
Cl 0.088 0.448 0.338
Cl 0.775 0.565 0.695
Cl 0.232 0.722 0.579
Cl 0.250 0.416 0.655
Cl 0.176 0.537 0.106
Cl 0.230 0.659 0.898
Cl 0.687 0.379 0.099
Cl 0.752 0.478 0.904
Cl 0.695 0.820 0.886
Cl 0.168 0.227 0.093
Cl 0.167 0.127 0.415
Cl 0.127 0.778 0.312
Cl 0.640 0.945 0.331
Cl 0.807 0.918 0.669
Cl 0.738 0.221 0.574
Cl 0.320 0.068 0.682
Cl 0.672 0.038 0.102
Cl 0.729 0.160 0.898
Cl 0.186 0.880 0.097
Cl 0.248 0.978 0.901
Cl 0.199 0.319 0.891
Cl 0.670 0.729 0.091
Li has 4 or 6 Cl at 2.31–2.62 Å; Cr has 6 Cl at 2.32–2.80 Å; Ga has 3 Cl at 2.21–2.35 Å; Cu has 4 Cl at 2.26–2.42 Å.

The relaxation of Li2Cr2Ga2CuCl12 on the coarser k-mesh, printed by the script:
step   energy/eV  volume/Å³  force/(eV/Å)  pressure/GPa  cycles
   1  -339.85114     887.67         0.314         0.185      34
   2  -339.82586    905.527        0.3095         -0.11      16
   3  -339.90467     880.57        0.0727         0.125      19
   4  -339.90783    882.865        0.0351         0.072      17

VASP's OSZICAR for Li2Cr2Ga2CuCl12, on the final 4×3×2 k-mesh:
       N       E                     dE             d eps       ncg     rms          rms(c)
DAV:   1     0.519404804702E+04    0.51940E+04   -0.14020E+05 12064   0.181E+03
DAV:   2     0.818854617925E+03   -0.43752E+04   -0.41784E+04 16360   0.775E+02
DAV:   3    -0.236230242406E+03   -0.10551E+04   -0.99756E+03 20314   0.448E+02
DAV:   4    -0.414798007584E+03   -0.17857E+03   -0.17315E+03 21928   0.249E+02
DAV:   5    -0.434540476164E+03   -0.19742E+02   -0.19008E+02 22152   0.717E+01
DAV:   6    -0.437612996900E+03   -0.30725E+01   -0.29274E+01 22104   0.302E+01    0.445E+01
DAV:   7    -0.337001264672E+03    0.10061E+03   -0.11417E+02 19000   0.762E+01    0.265E+01
DAV:   8    -0.339261656473E+03   -0.22604E+01   -0.17892E+01 21336   0.257E+01    0.200E+01
DAV:   9    -0.339790432352E+03   -0.52878E+00   -0.38912E+00 21616   0.135E+01    0.121E+01
DAV:  10    -0.339714662070E+03    0.75770E-01   -0.25791E+00 20984   0.107E+01    0.586E+00
DAV:  11    -0.339925588224E+03   -0.21093E+00   -0.75591E-01 20920   0.554E+00    0.271E+00
DAV:  12    -0.339941617134E+03   -0.16029E-01   -0.13263E-01 21784   0.268E+00    0.250E+00
DAV:  13    -0.339938922884E+03    0.26943E-02   -0.27656E-02 22120   0.898E-01    0.261E+00
DAV:  14    -0.339942253575E+03   -0.33307E-02   -0.94453E-03 21528   0.504E-01    0.310E+00
DAV:  15    -0.339920621854E+03    0.21632E-01   -0.76686E-02 19304   0.144E+00    0.109E+00
DAV:  16    -0.339922189755E+03   -0.15679E-02   -0.33088E-02 20600   0.806E-01    0.113E+00
DAV:  17    -0.339922126394E+03    0.63361E-04   -0.57560E-03 21640   0.367E-01    0.144E+00
DAV:  18    -0.339919853241E+03    0.22732E-02   -0.24787E-03 21208   0.344E-01    0.102E+00
DAV:  19    -0.339917162971E+03    0.26903E-02   -0.34018E-03 19856   0.385E-01    0.437E-01
DAV:  20    -0.339916798522E+03    0.36445E-03   -0.42007E-03 19936   0.234E-01    0.283E-01
DAV:  21    -0.339916388096E+03    0.41043E-03   -0.10023E-03 20560   0.163E-01    0.218E-01
DAV:  22    -0.339915750722E+03    0.63737E-03   -0.42300E-04 18392   0.233E-01    0.177E-01
DAV:  23    -0.339915639065E+03    0.11166E-03   -0.88937E-04 20192   0.146E-01    0.104E-01
DAV:  24    -0.339915619733E+03    0.19333E-04   -0.32868E-04 20112   0.925E-02    0.589E-02
DAV:  25    -0.339915640696E+03   -0.20963E-04   -0.10227E-04 13168   0.691E-02    0.545E-02
DAV:  26    -0.339915594830E+03    0.45866E-04   -0.83936E-05 13008   0.775E-02    0.397E-02
DAV:  27    -0.339915609155E+03   -0.14326E-04   -0.14137E-04 16128   0.503E-02    0.527E-02
DAV:  28    -0.339915616753E+03   -0.75975E-05   -0.17687E-05 10048   0.368E-02
   1 F= -.33991562E+03 E0= -.33991562E+03  d E =-.563278E-14  mag=    14.0004

LiCrGaCl6, as DFT relaxed it:
P1; a 6.243, b 7.034, c 9.883, α 80.1, β 81.0, γ 73.7
Li 0.473 0.624 0.222
Li 0.002 0.130 0.662
Cr 0.999 0.789 0.024
Cr 0.002 0.287 0.029
Ga 0.375 0.539 0.643
Ga 0.606 0.045 0.408
Cl 0.256 0.288 0.767
Cl 0.737 0.793 0.285
Cl 0.238 0.958 0.095
Cl 0.754 0.610 0.972
Cl 0.739 0.468 0.616
Cl 0.242 0.126 0.429
Cl 0.737 0.291 0.287
Cl 0.251 0.793 0.765
Cl 0.738 0.961 0.606
Cl 0.233 0.621 0.447
Cl 0.228 0.468 0.105
Cl 0.788 0.115 0.937
Li has 6 Cl at 2.46–2.84 Å; Cr has 6 Cl at 2.39–2.83 Å; Ga has 4 Cl at 2.17–2.21 Å.

The relaxation of LiCrGaCl6 on the coarser k-mesh, printed by the script:
step   energy/eV  volume/Å³  force/(eV/Å)  pressure/GPa  cycles
   1  -159.99534     407.63        0.1527         0.315      30
   2  -159.98582    415.833        0.1495        -0.081      16
   3  -160.00523    407.636        0.0185         0.058      11

VASP's OSZICAR for LiCrGaCl6, on the final 4×4×3 k-mesh:
       N       E                     dE             d eps       ncg     rms          rms(c)
DAV:   1     0.222813009581E+04    0.22281E+04   -0.67569E+04 11048   0.173E+03
DAV:   2     0.186233444696E+03   -0.20419E+04   -0.19410E+04 16144   0.760E+02
DAV:   3    -0.179348974298E+03   -0.36558E+03   -0.35663E+03 18224   0.326E+02
DAV:   4    -0.203813501266E+03   -0.24465E+02   -0.23797E+02 18480   0.911E+01
DAV:   5    -0.204907694245E+03   -0.10942E+01   -0.10690E+01 19256   0.256E+01
DAV:   6    -0.204993657370E+03   -0.85963E-01   -0.84813E-01 18784   0.470E+00    0.341E+01
DAV:   7    -0.158177702883E+03    0.46816E+02   -0.72644E+01 16584   0.731E+01    0.206E+01
DAV:   8    -0.159686991088E+03   -0.15093E+01   -0.55149E+00 19176   0.239E+01    0.147E+01
DAV:   9    -0.159956763802E+03   -0.26977E+00   -0.15004E+00 17632   0.192E+01    0.755E+00
DAV:  10    -0.159905418979E+03    0.51345E-01   -0.10027E+00 19280   0.125E+01    0.470E+00
DAV:  11    -0.159988578475E+03   -0.83159E-01   -0.46540E-01 19400   0.645E+00    0.222E+00
DAV:  12    -0.160006749607E+03   -0.18171E-01   -0.10313E-01 17272   0.265E+00    0.171E+00
DAV:  13    -0.160006887100E+03   -0.13749E-03   -0.31535E-02 18512   0.189E+00    0.138E+00
DAV:  14    -0.160006608356E+03    0.27874E-03   -0.10375E-02 19320   0.628E-01    0.110E+00
DAV:  15    -0.160006461373E+03    0.14698E-03   -0.34624E-03 17840   0.894E-01    0.617E-01
DAV:  16    -0.160006038002E+03    0.42337E-03   -0.18047E-03 18360   0.417E-01    0.203E-01
DAV:  17    -0.160005810757E+03    0.22724E-03   -0.98195E-04 18656   0.292E-01    0.106E-01
DAV:  18    -0.160005727563E+03    0.83194E-04   -0.21653E-04 17256   0.144E-01    0.548E-02
DAV:  19    -0.160005729129E+03   -0.15657E-05   -0.56006E-05 13744   0.685E-02    0.241E-02
DAV:  20    -0.160005757481E+03   -0.28352E-04   -0.12912E-05  9320   0.598E-02    0.256E-02
DAV:  21    -0.160005733007E+03    0.24474E-04   -0.10718E-05  9688   0.395E-02    0.148E-02
DAV:  22    -0.160005770125E+03   -0.37118E-04   -0.39947E-06  8680   0.431E-02    0.281E-02
DAV:  23    -0.160005748927E+03    0.21198E-04   -0.35171E-06  9024   0.242E-02    0.355E-03
DAV:  24    -0.160005756702E+03   -0.77747E-05   -0.22737E-06  8760   0.334E-02    0.108E-02
DAV:  25    -0.160005755100E+03    0.16018E-05   -0.18941E-06  9008   0.181E-02
   1 F= -.16000576E+03 E0= -.16000576E+03  d E =-.850226E-35  mag=     8.0000
